# A molecule's splitting by DFT for S4: Sr2HSN

Its self-consistent runs, the preliminary ones and those for corrections included. Energies and band edges depend on the cutoff and k-points, and different programs and functionals share no zero. A gap that is reported also takes in k-points off these meshes
| Program | Functional | Cutoff (eV) | Cell | Å³/atom | k-points | Energy (eV) | Band edges on its mesh (eV) | Pressure (GPa) | Largest force (eV/Å) |
| --- | --- | --- | --- | --- | --- | --- | --- | --- | --- |
| Our DFT code | r2scan | 500 | Sr4N2H2S2 | 19.283 | 16 | −16848.31684 | 6.2751 9.1963 | 0.491 | 0.0985 |
| Our DFT code | r2scan | 500 | Sr4N2H2S2 | 19.489 | 16 | −16848.32259 | 6.1746 9.0942 | −0.002 | 0.0047 |
| Our DFT code | r2scan | 500 | Sr4N2H2S2 | 19.489 | 45 | −16848.32324 | 6.1746 9.0942 | −0.002 | 0.0056 |
| Our DFT code | r2scan | 500 | H6Sr12S6N6 | 49.636 | 4 | −50541.45324 | 0.2733 2.6080 | −0.622 | 0.0160 |
| Our DFT code | r2scan | 500 | C1H4 | 390.000 | 1 | −316.69584 | −9.7355 0.0029 | −0.003 | 0.0241 |
| Our DFT code | r2scan | 500 | H10Sr12S6N6C1 | 42.545 | 4 | −50857.32867 | 0.0676 2.5207 | −0.494 | 0.1747 |
| Our DFT code | r2scan | 500 | H6Sr12S6N6 | 49.636 | 4 | −50541.45324 | 0.2733 2.6080 | −0.622 | 0.0163 |
| Our DFT code | r2scan | 500 | H10Sr12S6N6C1 | 42.545 | 4 | −50857.23188 | 0.1185 2.5474 | −0.569 | 0.1813 |
| Our DFT code | r2scan | 500 | H10Sr12S6N6C1 | 42.545 | 4 | −50857.33440 | 0.1128 2.5791 | −0.487 | 0.6284 |
| Our DFT code | r2scan | 500 | H10Sr12S6N6C1 | 42.545 | 4 | −50857.34152 | 0.1280 2.5932 | −0.507 | 0.2079 |
| Our DFT code | r2scan | 500 | H10Sr12S6N6C1 | 42.545 | 4 | −50857.34271 | 0.1122 2.5791 | −0.504 | 0.1947 |
| Our DFT code | r2scan | 500 | H10Sr12S6N6C1 | 42.545 | 4 | −50857.38055 | 0.1536 2.5049 | −0.486 | 0.4964 |
| Our DFT code | r2scan | 500 | H10Sr12S6N6C1 | 42.545 | 4 | −50858.17102 | 0.3889 2.6812 | −0.635 | 0.0765 |
| Our DFT code | r2scan | 500 | H10Sr12S6N6C1 | 42.545 | 4 | −50858.17494 | 0.4002 2.6724 | −0.653 | 0.0983 |
| Our DFT code | r2scan | 500 | H10Sr12S6N6C1 | 42.545 | 4 | −50858.18115 | 0.4044 2.6778 | −0.658 | 0.1129 |
| Our DFT code | r2scan | 500 | H10Sr12S6N6C1 | 42.545 | 4 | −50858.18958 | 0.4076 2.6864 | −0.661 | 0.1153 |
| Our DFT code | r2scan | 500 | H10Sr12S6N6C1 | 42.545 | 4 | −50858.19973 | 0.4109 2.6980 | −0.664 | 0.1177 |
| Our DFT code | r2scan | 500 | H10Sr12S6N6C1 | 42.545 | 4 | −50858.21131 | 0.4149 2.7117 | −0.670 | 0.1269 |
| Our DFT code | r2scan | 500 | H10Sr12S6N6C1 | 42.545 | 4 | −50858.22480 | 0.4203 2.7265 | −0.672 | 0.1348 |
| Our DFT code | r2scan | 500 | H10Sr12S6N6C1 | 42.545 | 4 | −50858.24016 | 0.4271 2.7415 | −0.667 | 0.1299 |
| Our DFT code | r2scan | 500 | H10Sr12S6N6C1 | 42.545 | 4 | −50858.25553 | 0.4347 2.7563 | −0.660 | 0.1178 |
| Our DFT code | r2scan | 500 | H10Sr12S6N6C1 | 42.545 | 4 | −50858.26839 | 0.4414 2.7705 | −0.644 | 0.1020 |
| Our DFT code | r2scan | 500 | H10Sr12S6N6C1 | 42.545 | 4 | −50858.27258 | 0.4463 2.7833 | −0.623 | 0.1057 |
| Our DFT code | r2scan | 500 | H10Sr12S6N6C1 | 42.545 | 4 | −50858.23327 | 0.4495 2.7800 | −0.621 | 0.1454 |
| Our DFT code | r2scan | 500 | H10Sr12S6N6C1 | 42.545 | 4 | −50858.22500 | 0.4458 2.7892 | −0.609 | 0.3656 |
| Our DFT code | r2scan | 500 | H10Sr12S6N6C1 | 42.545 | 4 | −50858.23388 | 0.4371 2.7675 | −0.617 | 0.1294 |
| Our DFT code | r2scan | 500 | H10Sr12S6N6C1 | 42.545 | 4 | −50858.23560 | 0.4348 2.7812 | −0.616 | 0.1005 |
| Our DFT code | r2scan | 500 | H10Sr12S6N6C1 | 42.545 | 4 | −50858.27704 | 0.4305 2.7854 | −0.620 | 0.0346 |
| Our DFT code | r2scan | 500 | H10Sr12S6N6C1 | 42.545 | 4 | −50858.27923 | 0.4314 2.7846 | −0.622 | 0.0402 |
| Our DFT code | r2scan | 500 | H10Sr12S6N6C1 | 42.545 | 4 | −50857.71190 | 0.0264 2.4700 | −0.434 | 0.3041 |
| Our DFT code | r2scan | 500 | H10Sr12S6N6C1 | 42.545 | 8 | −50857.35614 | 0.1111 2.5785 | −0.508 | 0.1971 |
| Our DFT code | r2scan | 500 | H6Sr12S6N6 | 49.636 | 6 | −50541.46829 | 0.2721 2.6074 | −0.625 | 0.0169 |
| Our DFT code | r2scan | 500 | H6Sr12S6N6 | 49.636 | 4 | −50541.45249 | 0.2684 2.6047 | −0.624 | 0.0557 |
| Our DFT code | r2scan | 500 | H10Sr12S6N6C1 | 42.545 | 8 | −50858.29417 | 0.4302 2.7840 | −0.626 | 0.0401 |
| Our DFT code | r2scan | 500 | H10Sr12S6N6C1 | 42.545 | 8 | −50857.72473 | 0.0366 2.4695 | −0.437 | 0.3063 |

Further known sources of error: the slab's atoms that were held still.
